# A search for the whole electrode reaction for F2-1: Sn4B6Pb5O18

Its self-consistent runs, the preliminary ones and those for corrections included. Energies and band edges depend on the cutoff and k-points, and different programs and functionals share no zero
| Program | Functional | Cutoff (eV) | Cell | Å³/atom | k-points | Energy (eV) | Pressure (GPa) | Largest force (eV/Å) |
| --- | --- | --- | --- | --- | --- | --- | --- | --- |
| VASP | r2scan+rvv10 (spin) | 500 | Sn2O4 | 12.091 | 15 | −83.33456 |  | 0.0493 |
| VASP | r2scan+rvv10 | 600 | Sn2O4 | 12.034 | 12 | −83.33603 | −0.226 | 0.0032 |
| VASP | r2scan+rvv10 | 600 | Sn2O4 | 12.034 | 42 | −83.34061 | −0.148 | 0.0051 |
| VASP | r2scan+rvv10 (spin) | 500 | B8Pb2O14 | 8.556 | 12 | −309.50372 |  | 0.0925 |
| VASP | r2scan+rvv10 | 600 | B8Pb2O14 | 8.488 | 8 | −309.50753 | 0.022 | 0.0172 |
| VASP | r2scan+rvv10 | 600 | B8Pb2O14 | 8.488 | 27 | −309.50671 | 0.007 | 0.0167 |
| VASP | r2scan+rvv10 (spin) | 500 | Li8B7 | 10.120 | 10 | −87.21470 |  | 0.0824 |
| VASP | r2scan+rvv10 | 600 | Li8B7 | 10.092 | 14 | −87.23189 | 0.002 | 0.0067 |
| VASP | r2scan+rvv10 | 600 | Li8B7 | 10.092 | 42 | −87.24188 | −0.116 | 0.0066 |
| VASP | r2scan+rvv10 (spin) | 500 | Li2O1 | 7.961 | 16 | −19.90133 |  | 0.0000 |
| VASP | r2scan+rvv10 | 600 | Li2O1 | 7.968 | 10 | −19.90801 | 0.002 | 0.0000 |
| VASP | r2scan+rvv10 | 600 | Li2O1 | 7.968 | 35 | −19.90823 | 0.003 | 0.0000 |
| VASP | r2scan+rvv10 (spin) | 500 | Li30Pb8 | 19.322 | 3 | −579.78256 |  | 0.0607 |
| VASP | r2scan+rvv10 | 600 | Li30Pb8 | 19.120 | 4 | −580.10909 | 0.016 | 0.0137 |
| VASP | r2scan+rvv10 | 600 | Li30Pb8 | 19.120 | 8 | −580.08056 | −0.078 | 0.0127 |
| VASP | r2scan+rvv10 (spin) | 500 | Li30Sn8 | 18.597 | 3 | −331.44025 |  | 0.0496 |
| VASP | r2scan+rvv10 | 600 | Li30Sn8 | 18.611 | 4 | −331.71200 | 0.066 | 0.0054 |
| VASP | r2scan+rvv10 | 600 | Li30Sn8 | 18.611 | 8 | −331.67469 | −0.021 | 0.0121 |
| VASP | r2scan+rvv10 (spin) | 500 | Li6B5 | 9.898 | 10 | −63.35334 |  | 0.0506 |
| VASP | r2scan+rvv10 | 600 | Li6B5 | 9.881 | 14 | −63.43737 | 0.001 | 0.0185 |
| VASP | r2scan+rvv10 | 600 | Li6B5 | 9.881 | 42 | −63.39123 | −0.014 | 0.0178 |
| VASP | r2scan+rvv10 (spin) | 500 | Li16O8 | 7.962 | 12 | −159.20865 |  | 0.0279 |
| VASP | r2scan+rvv10 | 600 | Li16O8 | 7.965 | 8 | −159.26018 | −0.021 | 0.0316 |
| VASP | r2scan+rvv10 | 600 | Li16O8 | 7.965 | 27 | −159.26097 | −0.023 | 0.0314 |
| VASP | r2scan+rvv10 (spin) | 500 | Li7Pb2 | 18.261 | 7 | −142.82864 |  | 0.0860 |
| VASP | r2scan+rvv10 | 600 | Li7Pb2 | 18.223 | 12 | −143.01987 | 0.019 | 0.0058 |
| VASP | r2scan+rvv10 | 600 | Li7Pb2 | 18.223 | 44 | −142.94911 | −0.070 | 0.0197 |
| VASP | r2scan+rvv10 (spin) | 500 | Li4Sn1 | 17.809 | 13 | −42.44483 |  | 0.0287 |
| VASP | r2scan+rvv10 (spin) | 600 | Li4Sn1 | 17.816 | 16 | −42.48800 | −0.004 | 0.0105 |
| VASP | r2scan+rvv10 | 500 | Li4Sn1 | 17.816 | 40 | −42.46707 |  | 0.0624 |
| VASP | r2scan+rvv10 (spin) | 500 | Li4Sn1 | 17.816 | 40 | −42.46707 |  | 0.0625 |
| VASP | r2scan+rvv10 (spin) | 600 | Li4Sn1 | 17.816 | 72 | −42.46816 | −0.084 | 0.0500 |
